# Thermal expansion and heat capacity: KRbAgSn3F9, polymorph S274

The nominal charges in KRbAgSn3F9 are K +1, Rb +1, Ag +1, Sn +2 and F -1.

Thermal expansion and heat capacity of polymorph S274, from harmonic phonons in the learned potential
| At 300 K | Value | Error bar | The bar covers |
| --- | --- | --- | --- |
| Volume expansion, first order (10⁻⁶/K) | 77.6 | ±13.3 | the two theories |
| Volume expansion, quasi-harmonic over volume (10⁻⁶/K) | 90.9 | ±15.1 | the two theories; the fit's range |
| Grüneisen parameter, αBV/Cv | 1.13 | ±0.19 | the two theories |
| Cp (J/(K mol of atoms)) | 23.05 | ±0.22 | the expansion's bar |
| Vibrational entropy (J/(K mol of atoms)) | 35.00 | not calculated | nothing |
| Static bulk modulus (GPa) | 29.3 | not calculated | nothing |
| Bulk modulus, quasi-harmonic over volume (GPa) | 24.6 | ±1.3 | the fit's range |
| Cp (J/(g K)) | 0.455 | ±0.004 | the expansion's bar |
| Debye temperature of the hot limit, from the mean square frequency (K) | 472 | not calculated | nothing |

Linear expansion of S274 at 300 K, to first order (10⁻⁶/K)
| Run | Along a | Along b | Along c | Least principal value | Middle | Greatest |
| --- | --- | --- | --- | --- | --- | --- |
| Main | 16.1 | 33.0 | 28.9 | 13.7 | 18.4 | 45.4 |

Against temperature
| T (K) | Volume expansion, first order (10⁻⁶/K) | Volume expansion, quasi-harmonic over volume (10⁻⁶/K) | Cp, first order (J/(g K)) | Bulk modulus, quasi-harmonic over volume (GPa) |
| --- | --- | --- | --- | --- |
| 100 | 58.0 | 58.8 | 0.296 | 27.8 |
| 200 | 73.2 | 79.5 | 0.407 | 26.2 |
| 300 | 77.6 | 90.9 | 0.455 | 24.6 |
| 400 | 79.3 | none | 0.480 | none |
| 600 | 80.7 | none | 0.506 | none |

Sources of the error bar on the first-order volume expansion of S274, added in quadrature
| Source | Arithmetic | Change (10⁻⁶/K) |
| --- | --- | --- |
| the two theories | 90.86 − 77.55 | 13.31 |

Limits and warnings
No bar covers anharmonicity beyond the quasi-harmonic level or the functional's error.
A repeat of S274 in a supercell of 1050 atoms had atoms that moved by 0.16 Å under one sign of the yy strain and 0.05 Å under the other, and so fell into another minimum, so it gives no value, and the results are sensitive to those settings.
In S274 52% of the rms force at 300 K isn't harmonic, so its values at that temperature and above are rough.
No separate long-range electric term is added to the phonons, so the splitting of longitudinal from transverse optical modes is missing at Γ and rough near it.
Values above room temperature assume that the phase survives.

Wall time and hardware
The relaxation and the phonons at rest, under strain and at each volume, with their tests, in the learned potential, for S274 (30 atoms in the cell): 194 s on one H100 and 20 CPU cores, both shared with up to five other calculations.


